# A search under pressure: Ba2Ge3Br16

DFT here is VASP in r²SCAN+rVV10.

S251 at 10 GPa, as DFT relaxed it:
C2; a 30.150, b 4.999, c 6.825, α 90.0, β 90.3, γ 90.0
Ba 4c 0.280 0.838 0.295
Ge 4c 0.388 0.079 0.993
Ge 2b 0.000 0.066 0.500
Br 4c 0.320 0.337 0.513
Br 4c 0.226 0.332 0.183
Br 4c 0.387 0.814 0.264
Br 4c 0.385 0.809 0.732
Br 4c 0.327 0.341 0.009
Br 4c 0.448 0.345 0.999
Br 4c 0.438 0.315 0.499
Br 4c 0.500 0.841 0.762
Ba has 10 Br at 3.06–3.57 Å; Ge has 4 Br at 2.24–2.28 Å.

VASP's OSZICAR for S251 at 10 GPa, and the stress from its OUTCAR, to which the script adds a correction for the finite basis (the Pulay stress):
       N       E                     dE             d eps       ncg     rms          rms(c)
DAV:   1    -0.324355151416E+03   -0.32436E+03   -0.45263E+00  6368   0.123E+01    0.123E+00
DAV:   2    -0.324350745730E+03    0.44057E-02   -0.42209E-01  8488   0.579E+00    0.114E+00
DAV:   3    -0.324346505768E+03    0.42400E-02   -0.72134E-02  8240   0.124E+00    0.775E-01
DAV:   4    -0.324342444500E+03    0.40613E-02   -0.14419E-02  8136   0.810E-01    0.418E-01
DAV:   5    -0.324342641454E+03   -0.19695E-03   -0.58202E-03  8176   0.345E-01    0.104E-01
DAV:   6    -0.324342651895E+03   -0.10441E-04   -0.78103E-04  8648   0.166E-01    0.422E-02
DAV:   7    -0.324342664850E+03   -0.12955E-04   -0.17636E-04  7520   0.601E-02    0.279E-02
DAV:   8    -0.324342658106E+03    0.67444E-05   -0.17712E-05  4496   0.239E-02    0.117E-02
DAV:   9    -0.324342655288E+03    0.28183E-05   -0.49294E-06  3608   0.264E-02
   1 F= -.32434266E+03 E0= -.32434266E+03  d E =-.123125E-12
  in kB      99.85056    99.88283    99.61346     0.00000     0.00000     0.02531
  external pressure =       99.78 kB  Pullay stress =        0.00 kB

P1 at 10 GPa, as DFT relaxed it:
P1; a 6.766, b 9.021, c 9.727, α 116.6, β 100.8, γ 100.1
Ba 0.894 0.539 0.830
Ba 0.657 0.906 0.514
Ge 0.023 0.521 0.300
Ge 0.336 0.016 0.087
Ge 0.280 0.232 0.674
Br 0.573 0.203 0.833
Br 0.602 0.925 0.175
Br 0.231 0.858 0.818
Br 0.729 0.844 0.814
Br 0.829 0.581 0.498
Br 0.400 0.541 0.842
Br 0.329 0.581 0.503
Br 0.054 0.204 0.831
Br 0.501 0.246 0.505
Br 0.901 0.229 0.134
Br 0.429 0.297 0.174
Br 0.759 0.609 0.169
Br 0.159 0.917 0.505
Br 0.073 0.928 0.169
Br 0.985 0.248 0.502
Br 0.253 0.605 0.168
Ba has 12 Br at 3.17–3.53 Å; Ge has 4 to 6 Br at 2.21–2.45 Å.

VASP's OSZICAR for P1 at 10 GPa, and the stress from its OUTCAR, to which the script adds a correction for the finite basis (the Pulay stress):
       N       E                     dE             d eps       ncg     rms          rms(c)
DAV:   1    -0.323708473857E+03   -0.32371E+03   -0.47315E+00  5656   0.121E+01    0.130E+00
DAV:   2    -0.323701426372E+03    0.70475E-02   -0.38990E-01  7784   0.502E+00    0.108E+00
DAV:   3    -0.323690671889E+03    0.10754E-01   -0.49260E-02  6888   0.119E+00    0.562E-01
DAV:   4    -0.323691035432E+03   -0.36354E-03   -0.11254E-02  7208   0.478E-01    0.228E-01
DAV:   5    -0.323691228829E+03   -0.19340E-03   -0.10658E-03  7272   0.181E-01    0.603E-02
DAV:   6    -0.323691227465E+03    0.13634E-05   -0.14748E-04  7104   0.581E-02    0.308E-02
DAV:   7    -0.323691217637E+03    0.98286E-05   -0.19068E-05  4104   0.240E-02    0.821E-03
DAV:   8    -0.323691215396E+03    0.22409E-05   -0.55990E-06  3168   0.262E-02
   1 F= -.32369122E+03 E0= -.32369122E+03  d E =-.920831E-19
  in kB      99.33178    99.45228    99.37931    -0.03844     0.04426     0.08798
  external pressure =       99.39 kB  Pullay stress =        0.00 kB

P2 at 10 GPa, as DFT relaxed it:
P1; a 6.806, b 8.330, c 9.058, α 90.3, β 101.3, γ 90.8
Ba 0.275 0.129 0.959
Ba 0.791 0.462 0.157
Ge 0.248 0.639 0.940
Ge 0.635 0.724 0.512
Ge 0.161 0.218 0.500
Br 0.532 0.801 0.063
Br 0.299 0.466 0.162
Br 0.053 0.134 0.258
Br 0.973 0.461 0.839
Br 0.342 0.816 0.384
Br 0.453 0.131 0.635
Br 0.473 0.460 0.839
Br 0.769 0.141 0.949
Br 0.870 0.804 0.380
Br 0.926 0.130 0.627
Br 0.707 0.808 0.750
Br 0.570 0.152 0.274
Br 0.639 0.453 0.490
Br 0.140 0.488 0.495
Br 0.200 0.809 0.727
Br 0.028 0.803 0.061
Ba has 12 Br at 3.15–3.52 Å; Ge has 4 or 6 Br at 2.22–2.46 Å.

VASP's OSZICAR for P2 at 10 GPa, and the stress from its OUTCAR, to which the script adds a correction for the finite basis (the Pulay stress):
       N       E                     dE             d eps       ncg     rms          rms(c)
DAV:   1    -0.323867415956E+03   -0.32387E+03   -0.46678E+00  5624   0.121E+01    0.129E+00
DAV:   2    -0.323860587813E+03    0.68281E-02   -0.37483E-01  7496   0.502E+00    0.116E+00
DAV:   3    -0.323854200971E+03    0.63868E-02   -0.55788E-02  7264   0.114E+00    0.727E-01
DAV:   4    -0.323852614668E+03    0.15863E-02   -0.13794E-02  6792   0.712E-01    0.314E-01
DAV:   5    -0.323853007681E+03   -0.39301E-03   -0.29016E-03  7328   0.289E-01    0.107E-01
DAV:   6    -0.323853016729E+03   -0.90478E-05   -0.30181E-04  7152   0.858E-02    0.556E-02
DAV:   7    -0.323853005319E+03    0.11410E-04   -0.46895E-05  5968   0.387E-02    0.247E-02
DAV:   8    -0.323853001067E+03    0.42524E-05   -0.59805E-06  3280   0.296E-02
   1 F= -.32385300E+03 E0= -.32385300E+03  d E =-.453566E-27
  in kB      99.45103    99.68237    99.69051    -0.01579    -0.13899    -0.03364
  external pressure =       99.61 kB  Pullay stress =        0.00 kB

S1 at 10 GPa, as DFT relaxed it:
P1; a 4.848, b 4.848, c 21.924, α 89.5, β 84.1, γ 89.8
Ba 0.267 0.771 0.585
Ba 0.858 0.270 0.404
Ge 0.432 0.517 0.765
Ge 0.700 0.519 0.223
Ge 0.816 0.016 0.995
Br 0.763 0.266 0.604
Br 0.316 0.274 0.494
Br 0.810 0.768 0.494
Br 0.677 0.826 0.702
Br 0.154 0.303 0.702
Br 0.659 0.257 0.829
Br 0.132 0.787 0.824
Br 0.453 0.213 0.286
Br 0.974 0.735 0.286
Br 0.470 0.783 0.160
Br 0.002 0.246 0.165
Br 0.106 0.282 0.934
Br 0.581 0.756 0.933
Br 0.052 0.747 0.055
Br 0.523 0.282 0.055
Br 0.363 0.776 0.384
Ba has 12 Br at 3.12–3.68 Å; Ge has 4 Br at 2.24–2.28 Å.

VASP's OSZICAR for S1 at 10 GPa, and the stress from its OUTCAR, to which the script adds a correction for the finite basis (the Pulay stress):
       N       E                     dE             d eps       ncg     rms          rms(c)
DAV:   1    -0.324144443403E+03   -0.32414E+03   -0.43373E+00  3840   0.127E+01    0.133E+00
DAV:   2    -0.324145898657E+03   -0.14553E-02   -0.61961E-01  4872   0.613E+00    0.119E+00
DAV:   3    -0.324142617499E+03    0.32812E-02   -0.79232E-02  5008   0.134E+00    0.856E-01
DAV:   4    -0.324135643975E+03    0.69735E-02   -0.14146E-02  4592   0.797E-01    0.517E-01
DAV:   5    -0.324134351941E+03    0.12920E-02   -0.11808E-02  4920   0.523E-01    0.133E-01
DAV:   6    -0.324134583387E+03   -0.23145E-03   -0.39745E-03  4648   0.246E-01    0.754E-02
DAV:   7    -0.324134504301E+03    0.79086E-04   -0.37321E-04  4904   0.104E-01    0.490E-02
DAV:   8    -0.324134476422E+03    0.27879E-04   -0.56281E-05  3928   0.388E-02    0.250E-02
DAV:   9    -0.324134471958E+03    0.44643E-05   -0.17434E-05  2920   0.233E-02
   1 F= -.32413447E+03 E0= -.32413447E+03  d E =-.450447E-28
  in kB      99.32647    99.38886    99.01494     0.18389     0.01933    -0.00867
  external pressure =       99.24 kB  Pullay stress =        0.00 kB

GeBr4 at 10 GPa, as DFT relaxed it:
C2/c; a 11.037, b 4.890, c 9.772, α 90.0, β 116.4, γ 90.0
Ge 4e 0.000 0.248 0.250
Br 8f 0.867 0.487 0.816
Br 8f 0.132 0.985 0.450
Ge has 4 Br at 2.25 Å.

VASP's OSZICAR for GeBr4 at 10 GPa, and the stress from its OUTCAR, to which the script adds a correction for the finite basis (the Pulay stress):
       N       E                     dE             d eps       ncg     rms          rms(c)
DAV:   1    -0.136188605482E+03   -0.13619E+03   -0.19232E+00  4474   0.109E+01    0.893E-01
DAV:   2    -0.136184031209E+03    0.45743E-02   -0.11069E-01  5140   0.314E+00    0.741E-01
DAV:   3    -0.136184259924E+03   -0.22872E-03   -0.15143E-02  5354   0.929E-01    0.545E-01
DAV:   4    -0.136184995414E+03   -0.73549E-03   -0.20780E-03  4932   0.479E-01    0.139E-01
DAV:   5    -0.136185007393E+03   -0.11979E-04   -0.45453E-04  6086   0.173E-01    0.526E-02
DAV:   6    -0.136185010176E+03   -0.27833E-05   -0.63160E-05  5444   0.385E-02    0.185E-02
DAV:   7    -0.136185002299E+03    0.78771E-05   -0.16806E-05  4268   0.319E-02    0.290E-03
DAV:   8    -0.136185001926E+03    0.37306E-06   -0.13469E-06  2604   0.127E-02
   1 F= -.13618500E+03 E0= -.13618500E+03  d E =-.677251E-27
  in kB      99.40395    99.31054    99.14860     0.00000     0.00000    -0.00958
  external pressure =       99.29 kB  Pullay stress =        0.00 kB

BaBr2 at 10 GPa, as DFT relaxed it:
Pnma; a 6.868, b 4.932, c 9.511, α 90.0, β 90.0, γ 90.0
Ba 4c 0.222 0.750 0.887
Br 4c 0.043 0.750 0.204
Br 4c 0.329 0.250 0.064
Ba has 9 Br at 3.08–3.42 Å.

VASP's OSZICAR for BaBr2 at 10 GPa, and the stress from its OUTCAR, to which the script adds a correction for the finite basis (the Pulay stress):
       N       E                     dE             d eps       ncg     rms          rms(c)
DAV:   1    -0.242371313769E+03   -0.24237E+03   -0.34974E+00  2792   0.924E+00    0.134E+00
DAV:   2    -0.242366333354E+03    0.49804E-02   -0.26640E-01  3936   0.302E+00    0.957E-01
DAV:   3    -0.242345783905E+03    0.20549E-01   -0.15889E-01  3316   0.140E+00    0.280E-01
DAV:   4    -0.242345011278E+03    0.77263E-03   -0.28451E-02  3328   0.762E-01    0.182E-01
DAV:   5    -0.242345541876E+03   -0.53060E-03   -0.10923E-03  3656   0.169E-01    0.112E-01
DAV:   6    -0.242345166157E+03    0.37572E-03   -0.13797E-03  3288   0.132E-01    0.183E-02
DAV:   7    -0.242345200551E+03   -0.34395E-04   -0.22278E-04  3324   0.595E-02    0.177E-02
DAV:   8    -0.242345199375E+03    0.11765E-05   -0.13778E-05  2704   0.171E-02
   1 F= -.24234520E+03 E0= -.24234520E+03  d E =-.703489E-13
  in kB      99.52080   100.35935   100.18238     0.00000     0.00000     0.00000
  external pressure =      100.02 kB  Pullay stress =        0.00 kB
